# A shear to the peak of the stress for S6: Tl4Bi3Sb13

Its self-consistent runs, the preliminary ones and those for corrections included. Energies and band edges depend on the cutoff and k-points, and different programs and functionals share no zero
| Program | Functional | Cutoff (eV) | Cell | Å³/atom | k-points | Energy (eV) | Pressure (GPa) | Largest force (eV/Å) |
| --- | --- | --- | --- | --- | --- | --- | --- | --- |
| Our DFT code | r2scan+rvv10 | 500 | Tl8Bi6Sb26 | 31.024 | 19 | −335014.86592 | −0.001 | 0.0024 |
| Our DFT code | r2scan+rvv10 | 500 | Tl8Bi6Sb26 | 30.995 | 38 | −335014.88072 | −0.002 | 0.0055 |
| Our DFT code | r2scan+rvv10 | 500 | Tl8Bi6Sb26 | 30.995 | 31 | −335014.87053 | −0.030 | 0.0011 |
| Our DFT code | r2scan+rvv10 | 500 | Tl8Bi6Sb26 | 31.305 | 31 | −335014.83795 | −0.462 | 0.0018 |
| Our DFT code | r2scan+rvv10 | 500 | Tl8Bi6Sb26 | 31.305 | 31 | −335014.84699 | −0.335 | 0.0016 |
| Our DFT code | r2scan+rvv10 | 500 | Tl8Bi6Sb26 | 31.305 | 31 | −335014.84036 | −0.393 | 0.0015 |
| Our DFT code | r2scan+rvv10 | 500 | Tl8Bi6Sb26 | 30.995 | 31 | −335014.86570 | −0.006 | 0.0004 |
| Our DFT code | r2scan+rvv10 | 500 | Tl8Bi6Sb26 | 30.995 | 31 | −335014.87087 | 0.011 | 0.0014 |
| Our DFT code | r2scan+rvv10 | 500 | Tl8Bi6Sb26 | 30.984 | 31 | −335014.87405 | 0.003 | 0.0017 |
| Our DFT code | r2scan+rvv10 | 500 | Tl8Bi6Sb26 | 30.988 | 31 | −335014.87405 | −0.003 | 0.0020 |
| Our DFT code | r2scan+rvv10 | 500 | Tl8Bi6Sb26 | 30.965 | 31 | −335014.75048 | 0.134 | 0.0013 |
| Our DFT code | r2scan+rvv10 | 500 | Tl8Bi6Sb26 | 31.016 | 31 | −335014.75684 | 0.016 | 0.0014 |
| Our DFT code | r2scan+rvv10 | 500 | Tl8Bi6Sb26 | 31.024 | 31 | −335014.75678 | 0.007 | 0.0021 |
| Our DFT code | r2scan+rvv10 | 500 | Tl8Bi6Sb26 | 31.031 | 31 | −335014.75679 | 0.002 | 0.0024 |
| Our DFT code | r2scan+rvv10 | 500 | Tl8Bi6Sb26 | 31.089 | 31 | −335014.43171 | 0.039 | 0.0009 |
| Our DFT code | r2scan+rvv10 | 500 | Tl8Bi6Sb26 | 31.109 | 31 | −335014.43275 | −0.003 | 0.0021 |
| Our DFT code | r2scan+rvv10 | 500 | Tl8Bi6Sb26 | 31.111 | 31 | −335014.43382 | −0.032 | 0.0022 |
| Our DFT code | r2scan+rvv10 | 500 | Tl8Bi6Sb26 | 31.069 | 31 | −335014.46198 | 0.031 | 0.0013 |
| Our DFT code | r2scan+rvv10 | 500 | Tl8Bi6Sb26 | 31.031 | 31 | −335014.45142 | 0.164 | 0.0015 |
| Our DFT code | r2scan+rvv10 | 500 | Tl8Bi6Sb26 | 31.079 | 31 | −335014.47784 | 0.049 | 0.0005 |
| Our DFT code | r2scan+rvv10 | 500 | Tl8Bi6Sb26 | 31.071 | 31 | −335014.48729 | 0.057 | 0.0015 |
| Our DFT code | r2scan+rvv10 | 500 | Tl8Bi6Sb26 | 31.098 | 31 | −335014.48832 | 0.015 | 0.0014 |
| Our DFT code | r2scan+rvv10 | 500 | Tl8Bi6Sb26 | 31.100 | 31 | −335014.48865 | 0.009 | 0.0011 |
| Our DFT code | r2scan+rvv10 | 500 | Tl8Bi6Sb26 | 31.105 | 31 | −335014.48862 | −0.001 | 0.0005 |
